# The defects' optical transitions: EuAs3W3O18, polymorph S1

The nominal charges in EuAs3W3O18 are Eu +3, As +5, W +6 and O -2.

Light moves an electron faster than the atoms can follow. So a defect absorbs at its level's distance from a band plus the energy by which its new charge then relaxes, and emits at that distance less the relaxation of its old one. Each of those relaxation energies needs one charge calculated with the atoms where the other charge had left them.

The supercell of 100 atoms, the settings of VASP's r²SCAN+rVV10+U, the formation energy and the crystal's chemical potentials are those of the native point defects. There the perfect cell's energy was −1555.8197 eV, and the band edges gave E_v = 0.546 eV and a gap of 3.26 eV.

In such a cell the atoms screen the old charge q′, and only the electrons screen the new one, q. A unit charge's images cost 0.4365 eV with the electronic permittivity (as DFT gave it for the dielectric response, with principal values of 3.38, 3.63 and 3.75) and 0.1183 eV with the static one, so the relaxed atoms hold a charge p = −q′(1 − 0.1183/0.4365). After Gake, Kumagai, Freysoldt and Oba, the correction is then the old charge's own, less 0.4365(q′ + p)², plus 0.4365(q + p)², less (q + p)C + (q − q′)C′. C is the constant by which the sudden change of potential at the far atoms differs from a point charge's, and C′ is the old charge's such constant, from its table. That point charge is put on the atom with the largest share of the orbital, if that is over a quarter, and otherwise on the defect. A transition's error bar has those two constants' scatter and the two states' change with k. Levels in the gap were taken with common defects first. The list needn't be complete, and some of its defects may be rare.

## The O vacancy (+1/0)

Among the native defects, the two relaxed states gave these values.

| State | E_defect − E_perfect (eV) | Far atoms' constant (V) | E_corr (eV) | E_f against the pure elements, at E_F = 0 (eV) |
|---|---|---|---|---|
| O vacancy at +1 | 6.454 | 0.061 | 0.057 | 1.38 |
| O vacancy at 0 | 7.417 | 0.000 | 0.000 | 1.74 |

At charge +1, with the atoms of charge 0, VASP ended with these iterations and levels, in eV.

```
       N       E                     dE             d eps       ncg     rms          rms(c)
DAV:   1    -0.154894160125E+04   -0.15489E+04   -0.16999E-02   904   0.374E-01    0.899E-01
DAV:   2    -0.154894134441E+04    0.25685E-03   -0.13043E-03   872   0.321E-01    0.920E-01
DAV:   3    -0.154894075810E+04    0.58631E-03   -0.13878E-03   848   0.307E-01
   1 F= -.15489408E+04 E0= -.15489354E+04  d E =-.106850E-01  mag=    25.0000

  free  energy   TOTEN  =     -1548.94075810 eV
  energy  without entropy=    -1548.93007307  energy(sigma->0) =    -1548.93541559

 spin component 1
 k-point     1 :       0.2300    0.3120   -0.2080
  band No.  band energies     occupation
    320       0.2696      1.00000
    321       0.2900      1.00000
    322       0.3148      1.00000
    323       0.3434      1.00000
    324       0.3605      1.00000
    325       0.3865      1.00000
    326       3.5051      0.00000
    327       3.8197      0.00000
    328       3.9121      0.00000
    329       3.9718      0.00000
    330       4.0653      0.00000
    331       4.1137      0.00000
 spin component 2
 k-point     1 :       0.2300    0.3120   -0.2080
  band No.  band energies     occupation
    295       0.2914      1.00000
    296       0.3190      1.00000
    297       0.3385      1.00000
    298       0.3790      1.00000
    299       0.4055      1.00000
    300       0.4688      0.62939
    301       0.4781      0.37061
    302       3.8308      0.00000
    303       3.9201      0.00000
    304       3.9782      0.00000
    305       4.1902      0.00000
    306       4.2534      0.00000
```

This single point took 47 min of wall time on 16 CPU cores. Its potentials at the atoms were these, and are compared with those of the old charge's relaxed cell. Its atoms are O 1 to 71, As 72 to 83, Eu 84 to 87 and W 88 to 99.

```
       1 -77.1712       2 -76.9862       3 -77.2894       4 -77.1762       5 -77.4620
       6 -77.1234       7 -76.7587       8 -76.5510       9 -76.2038      10 -76.7873
      11 -76.0492      12 -76.7342      13 -76.8935      14 -77.5435      15 -77.0422
      16 -77.1105      17 -76.7207      18 -76.9132      19 -77.2528      20 -77.2684
      21 -77.4225      22 -77.0033      23 -77.3388      24 -77.0910      25 -76.8522
      26 -76.7566      27 -76.1769      28 -76.9509      29 -76.0846      30 -76.6018
      31 -76.7780      32 -77.2695      33 -76.9581      34 -77.1574      35 -76.7972
      36 -76.8108      37 -77.1234      38 -77.4172      39 -77.3781      40 -77.2384
      41 -77.5062      42 -77.5605      43 -76.8855      44 -76.6608      45 -76.5636
      46 -76.9684      47 -76.7478      48 -77.4887      49 -77.4513      50 -76.9515
      51 -77.2017      52 -76.9597      53 -76.9920      54 -77.1340      55 -77.2744
      56 -77.4599      57 -77.0395      58 -77.3839      59 -77.1052      60 -76.9642
      61 -76.5548      62 -76.2547      63 -76.9175      64 -76.1155      65 -76.7222
      66 -76.8927      67 -77.3905      68 -76.9266      69 -77.1781      70 -76.8238
      71 -76.8517      72 -58.5458      73 -59.1769      74 -58.6422      75 -58.5669
      76 -59.1007      77 -58.5835      78 -58.4885      79 -59.2861      80 -58.7316
      81 -58.6189      82 -59.1295      83 -58.6248      84 -49.4661      85 -49.4583
      86 -50.0690      87 -49.5345      88 -51.2481      89 -51.0739      90 -50.9561
      91 -51.1383      92 -50.9800      93 -50.8884      94 -51.2044      95 -51.1511
      96 -51.0010      97 -51.1153      98 -51.0549      99 -51.0793
```

Here p = 0.000, and C = 0.160 V with a scatter of 0.176 V, so the correction is 0.000 − 0.4365 × (0.000)² + 0.4365 × (1.000)² − (1.000)(0.160) − (+1)(0.000) = +0.276 eV. Charge +1 then relaxes by (−1548.9354 + (0.276)) − (−1549.3662 + (0.057)) = 0.65 eV. At these atoms the hole is spread widely enough to count as a band's, so the defect's own relaxation energy may be larger than this.

At charge 0, with the atoms of charge +1, VASP ended with these iterations and levels, in eV.

```
       N       E                     dE             d eps       ncg     rms          rms(c)
DAV:   1    -0.154736358489E+04   -0.15474E+04   -0.20453E-03   936   0.363E-01    0.599E-02
DAV:   2    -0.154736366168E+04   -0.76795E-04   -0.76871E-04   888   0.200E-01    0.126E-01
DAV:   3    -0.154736370054E+04   -0.38859E-04   -0.38316E-04   872   0.195E-01
   1 F= -.15473637E+04 E0= -.15473637E+04  d E =-.561017E-21  mag=    24.0000

  free  energy   TOTEN  =     -1547.36370054 eV
  energy  without entropy=    -1547.36370054  energy(sigma->0) =    -1547.36370054

 spin component 1
 k-point     1 :       0.2300    0.3120   -0.2080
  band No.  band energies     occupation
    320       0.5191      1.00000
    321       0.5579      1.00000
    322       0.6819      1.00000
    323       0.7232      1.00000
    324       0.8637      1.00000
    325       2.5004      1.00000
    326       3.5541      0.00000
    327       3.6856      0.00000
    328       3.8393      0.00000
    329       3.9157      0.00000
    330       4.0351      0.00000
    331       4.0690      0.00000
 spin component 2
 k-point     1 :       0.2300    0.3120   -0.2080
  band No.  band energies     occupation
    296       0.5104      1.00000
    297       0.5448      1.00000
    298       0.6784      1.00000
    299       0.7207      1.00000
    300       0.8613      1.00000
    301       2.5063      1.00000
    302       3.5670      0.00000
    303       3.8402      0.00000
    304       4.0711      0.00000
    305       4.1494      0.00000
    306       4.2236      0.00000
    307       4.2631      0.00000
```

This single point took 36 min of wall time on 16 CPU cores. Its potentials at the atoms were these, and are compared with those of the old charge's relaxed cell. Its atoms are O 1 to 71, As 72 to 83, Eu 84 to 87 and W 88 to 99.

```
       1 -76.8191       2 -77.0190       3 -77.3511       4 -77.1397       5 -77.2051
       6 -77.1353       7 -76.7659       8 -76.8290       9 -75.9650      10 -76.8294
      11 -76.0785      12 -76.5283      13 -76.8667      14 -77.0315      15 -76.5337
      16 -76.7168      17 -77.0738      18 -76.6955      19 -77.5388      20 -77.7064
      21 -77.7726      22 -77.3733      23 -77.6516      24 -77.4910      25 -76.9627
      26 -76.3174      27 -76.3623      28 -77.3598      29 -76.4128      30 -76.7868
      31 -77.2347      32 -77.6906      33 -77.2985      34 -77.5943      35 -76.8599
      36 -77.0956      37 -76.9407      38 -75.8598      39 -77.0659      40 -76.8276
      41 -77.3609      42 -76.0375      43 -76.5386      44 -76.9375      45 -75.8191
      46 -76.7747      47 -76.4013      48 -75.6807      49 -77.2100      50 -76.5241
      51 -76.7212      52 -77.1454      53 -76.4033      54 -77.4329      55 -77.6510
      56 -77.7554      57 -77.3709      58 -77.6670      59 -77.4649      60 -76.9889
      61 -76.6767      62 -76.4184      63 -77.2798      64 -76.3855      65 -76.7339
      66 -77.2770      67 -77.7697      68 -77.2312      69 -77.5344      70 -76.5232
      71 -77.1510      72 -58.5625      73 -59.0858      74 -58.4715      75 -58.9811
      76 -59.4956      77 -58.9027      78 -56.2800      79 -58.8906      80 -58.3054
      81 -58.9747      82 -59.5125      83 -58.9241      84 -49.6659      85 -49.5094
      86 -49.8812      87 -49.5341      88 -50.6071      89 -50.9440      90 -50.9709
      91 -51.5559      92 -51.2025      93 -51.2258      94 -50.5951      95 -50.8091
      96 -50.5883      97 -51.4717      98 -51.2059      99 -51.3725
```

Here p = −0.729, and C = −0.033 V with a scatter of 0.122 V, so the correction is 0.057 − 0.4365 × (0.271)² + 0.4365 × (−0.729)² − (−0.729)(−0.033) − (−1)(0.061) = +0.294 eV. Charge 0 then relaxes by (−1547.3637 + (0.294)) − (−1548.4027 + (0.000)) = 1.33 eV.

The level is the difference of the two formation energies, 1.74 − (1.38) = 0.36 eV above the valence band. A carrier spread out at the other charge's atoms, so the marked energies may be only bounds, with no band shape.

| The carrier comes from or goes to the | Zero-phonon line (eV) | Absorption (eV) | Emission (eV) | Width at 300 K (eV) |
|---|---|---|---|---|
| conduction band | 3.26 − 0.36 = 2.90 | 2.90 + 0.65 = 3.55 ± 0.18 or more | 2.90 − 1.33 = 1.57 ± 0.12 |  |
| valence band | 0.36 | 0.36 + 1.33 = 1.69 ± 0.12 | 0.36 − 0.65 = −0.29 ± 0.18 or less (so no light) |  |

## The O vacancy (0/−1)

Among the native defects, the two relaxed states gave these values.

| State | E_defect − E_perfect (eV) | Far atoms' constant (V) | E_corr (eV) | E_f against the pure elements, at E_F = 0 (eV) |
|---|---|---|---|---|
| O vacancy at 0 | 7.417 | 0.000 | 0.000 | 1.74 |
| O vacancy at −1 | 10.687 | −0.014 | 0.104 | 4.57 |

At charge 0, with the atoms of charge −1, VASP ended with these iterations and levels, in eV.

```
       N       E                     dE             d eps       ncg     rms          rms(c)
DAV:   1    -0.154777279381E+04   -0.15478E+04   -0.21140E-03   920   0.438E-01    0.110E-01
DAV:   2    -0.154777285585E+04   -0.62039E-04   -0.61435E-04   864   0.209E-01    0.112E-01
DAV:   3    -0.154777289786E+04   -0.42009E-04   -0.41738E-04   872   0.213E-01
   1 F= -.15477729E+04 E0= -.15477729E+04  d E =-.820619E-12  mag=    24.0000

  free  energy   TOTEN  =     -1547.77289786 eV
  energy  without entropy=    -1547.77289786  energy(sigma->0) =    -1547.77289786

 spin component 1
 k-point     1 :       0.2300    0.3120   -0.2080
  band No.  band energies     occupation
    320       0.4205      1.00000
    321       0.4617      1.00000
    322       0.4756      1.00000
    323       0.5033      1.00000
    324       0.6023      1.00000
    325       0.6944      1.00000
    326       2.1641      0.00000
    327       3.8244      0.00000
    328       3.9737      0.00000
    329       4.0881      0.00000
    330       4.1346      0.00000
    331       4.1473      0.00000
 spin component 2
 k-point     1 :       0.2300    0.3120   -0.2080
  band No.  band energies     occupation
    296       0.4074      1.00000
    297       0.4501      1.00000
    298       0.4620      1.00000
    299       0.4905      1.00000
    300       0.5900      1.00000
    301       0.6870      1.00000
    302       3.8369      0.00000
    303       3.9890      0.00000
    304       4.1301      0.00000
    305       4.1570      0.00000
    306       4.2171      0.00000
    307       4.3100      0.00000
```

This single point took 52 min of wall time on 16 CPU cores. Its potentials at the atoms were these, and are compared with those of the old charge's relaxed cell. Its atoms are O 1 to 71, As 72 to 83, Eu 84 to 87 and W 88 to 99.

```
       1 -76.9766       2 -76.7373       3 -77.2645       4 -76.9816       5 -77.5890
       6 -76.9044       7 -76.8464       8 -76.6360       9 -75.9123      10 -77.0267
      11 -75.8709      12 -76.9629      13 -76.6805      14 -77.4010      15 -76.6580
      16 -77.0274      17 -76.7799      18 -76.7549      19 -77.3654      20 -77.3260
      21 -77.3083      22 -77.0378      23 -77.2946      24 -77.0324      25 -76.5332
      26 -76.6545      27 -76.0963      28 -76.9602      29 -75.9569      30 -76.4256
      31 -76.8162      32 -77.5052      33 -77.3068      34 -77.2892      35 -76.5809
      36 -76.7314      37 -76.8267      38 -76.9919      39 -77.4375      40 -77.0064
      41 -77.4895      42 -77.0536      43 -76.9676      44 -77.2442      45 -75.8481
      46 -76.9317      47 -76.6864      48 -77.3963      49 -77.3233      50 -76.6481
      51 -77.0246      52 -77.3857      53 -76.7318      54 -77.3347      55 -77.3468
      56 -77.4268      57 -77.4039      58 -77.2048      59 -77.2737      60 -76.5545
      61 -76.3184      62 -76.5537      63 -76.7703      64 -75.9941      65 -76.3405
      66 -76.9789      67 -77.3944      68 -76.8813      69 -77.0739      70 -76.6119
      71 -76.8653      72 -58.3684      73 -59.1221      74 -58.4549      75 -58.5565
      76 -59.1656      77 -58.6102      78 -58.1855      79 -59.3575      80 -58.4014
      81 -58.6784      82 -59.0555      83 -58.8526      84 -49.4757      85 -49.3278
      86 -51.4551      87 -49.1840      88 -51.0487      89 -51.1446      90 -50.7200
      91 -51.3122      92 -50.8133      93 -50.9575      94 -50.9636      95 -51.1235
      96 -50.8669      97 -51.0795      98 -50.7927      99 -51.3997
```

Here p = 0.729, and C = 0.041 V with a scatter of 0.089 V, so the correction is 0.104 − 0.4365 × (−0.271)² + 0.4365 × (0.729)² − (0.729)(0.041) − (+1)(−0.014) = +0.288 eV. Charge 0 then relaxes by (−1547.7729 + (0.288)) − (−1548.4027 + (0.000)) = 0.92 eV.

At charge −1, with the atoms of charge 0, VASP ended with these iterations and levels, in eV.

```
       N       E                     dE             d eps       ncg     rms          rms(c)
DAV:   1    -0.154463214331E+04   -0.15446E+04   -0.61332E-02  1328   0.704E-01    0.319E+00
DAV:   2    -0.154462779121E+04    0.43521E-02   -0.17815E-02  1024   0.107E+00    0.202E+00
DAV:   3    -0.154462908672E+04   -0.12955E-02   -0.19707E-03   880   0.451E-01
   1 F= -.15446291E+04 E0= -.15446256E+04  d E =-.692052E-02  mag=    25.0000

  free  energy   TOTEN  =     -1544.62908672 eV
  energy  without entropy=    -1544.62216619  energy(sigma->0) =    -1544.62562646

 spin component 1
 k-point     1 :       0.2300    0.3120   -0.2080
  band No.  band energies     occupation
    321       0.3722      1.00000
    322       0.4700      1.00000
    323       0.4869      1.00000
    324       0.5853      1.00000
    325       0.6677      1.00000
    326       3.8386      0.83862
    327       3.8666      0.16138
    328       3.9383      0.00000
    329       3.9652      0.00000
    330       3.9850      0.00000
    331       4.0051      0.00000
    332       4.1036      0.00000
 spin component 2
 k-point     1 :       0.2300    0.3120   -0.2080
  band No.  band energies     occupation
    296       0.3498      1.00000
    297       0.3609      1.00000
    298       0.3958      1.00000
    299       0.4746      1.00000
    300       0.5489      1.00000
    301       0.6639      1.00000
    302       3.9783      0.00000
    303       4.0548      0.00000
    304       4.1503      0.00000
    305       4.3057      0.00000
    306       4.3425      0.00000
    307       4.3982      0.00000
```

This single point took 93 min of wall time on 16 CPU cores. Its potentials at the atoms were these, and are compared with those of the old charge's relaxed cell. Its atoms are O 1 to 71, As 72 to 83, Eu 84 to 87 and W 88 to 99.

```
       1 -77.2955       2 -76.9534       3 -77.3340       4 -77.3644       5 -77.3483
       6 -77.1428       7 -76.6076       8 -76.6977       9 -76.2630      10 -76.4697
      11 -76.1179      12 -76.4406      13 -77.0151      14 -77.4593      15 -76.8054
      16 -76.9441      17 -76.8791      18 -76.9271      19 -77.2324      20 -77.2288
      21 -77.5535      22 -77.1475      23 -77.4321      24 -77.1219      25 -76.8325
      26 -76.8633      27 -76.1625      28 -77.0150      29 -76.1552      30 -76.6213
      31 -76.8842      32 -77.2832      33 -76.7069      34 -77.0179      35 -76.9927
      36 -76.8512      37 -77.2106      38 -76.9457      39 -77.1799      40 -77.2847
      41 -77.4934      42 -76.9999      43 -76.5017      44 -76.3911      45 -76.1915
      46 -77.0288      47 -76.5481      48 -77.2618      49 -77.5237      50 -76.8596
      51 -77.0587      52 -76.7488      53 -76.8939      54 -77.1923      55 -77.2097
      56 -77.5022      57 -76.9605      58 -77.4538      59 -77.0596      60 -76.7799
      61 -76.7358      62 -75.8211      63 -77.0252      64 -76.1489      65 -76.6089
      66 -76.8690      67 -77.4895      68 -76.8588      69 -77.0402      70 -76.9221
      71 -76.7507      72 -58.6331      73 -59.2636      74 -58.7872      75 -58.6403
      76 -59.1915      77 -58.6790      78 -57.9126      79 -59.1553      80 -58.7044
      81 -58.6221      82 -59.2695      83 -58.5069      84 -49.5799      85 -49.5523
      86 -45.6502      87 -49.5260      88 -51.0409      89 -50.9228      90 -51.1381
      91 -50.8686      92 -50.9858      93 -51.0308      94 -51.0484      95 -50.9088
      96 -51.0992      97 -50.8874      98 -50.9345      99 -50.8802
```

Here p = 0.000, and C = −0.118 V with a scatter of 0.197 V, so the correction is 0.000 − 0.4365 × (0.000)² + 0.4365 × (−1.000)² − (−1.000)(−0.118) − (−1)(0.000) = +0.319 eV. Charge −1 then relaxes by (−1544.6256 + (0.319)) − (−1545.1325 + (0.104)) = 0.72 eV. At these atoms the electron is spread widely enough to count as a band's, so the defect's own relaxation energy may be larger than this.

The level is the difference of the two formation energies, 4.57 − (1.74) = 2.83 eV above the valence band. At charge −1 the host's Eu at 2.2 Å is reduced. A carrier spread out at the other charge's atoms, so the marked energies may be only bounds, with no band shape.

| The carrier comes from or goes to the | Zero-phonon line (eV) | Absorption (eV) | Emission (eV) | Width at 300 K (eV) |
|---|---|---|---|---|
| conduction band | 3.26 − 2.83 = 0.44 | 0.44 + 0.92 = 1.35 ± 0.12 | 0.44 − 0.72 = −0.28 ± 0.20 or less (so no light) |  |
| valence band | 2.83 | 2.83 + 0.72 = 3.55 ± 0.20 or more | 2.83 − 0.92 = 1.91 ± 0.12 |  |

## The W-on-As antisite (+1/0)

Among the native defects, the two relaxed states gave these values.

| State | E_defect − E_perfect (eV) | Far atoms' constant (V) | E_corr (eV) | E_f against the pure elements, at E_F = 0 (eV) |
|---|---|---|---|---|
| W-on-As antisite at +1 | −42.482 | 0.010 | 0.108 | −5.04 |
| W-on-As antisite at 0 | −39.090 | 0.000 | 0.000 | −2.30 |

At charge +1, with the atoms of charge 0, VASP ended with these iterations and levels, in eV.

```
       N       E                     dE             d eps       ncg     rms          rms(c)
DAV:   1    -0.159796635373E+04   -0.15980E+04   -0.14347E-03   848   0.363E-01    0.957E-02
DAV:   2    -0.159796642313E+04   -0.69398E-04   -0.69677E-04   824   0.260E-01    0.620E-02
DAV:   3    -0.159796647393E+04   -0.50801E-04   -0.50633E-04   824   0.212E-01
   1 F= -.15979665E+04 E0= -.15979665E+04  d E =-.125773E-16  mag=    24.0000

  free  energy   TOTEN  =     -1597.96647393 eV
  energy  without entropy=    -1597.96647393  energy(sigma->0) =    -1597.96647393

 spin component 1
 k-point     1 :       0.2300    0.3120   -0.2080
  band No.  band energies     occupation
    323       0.5467      1.00000
    324       0.5736      1.00000
    325       0.6287      1.00000
    326       0.6543      1.00000
    327       0.6890      1.00000
    328       0.7891      1.00000
    329       2.7576      0.00000
    330       3.2086      0.00000
    331       3.4620      0.00000
    332       3.5803      0.00000
    333       3.8458      0.00000
    334       3.9400      0.00000
 spin component 2
 k-point     1 :       0.2300    0.3120   -0.2080
  band No.  band energies     occupation
    299       0.5376      1.00000
    300       0.5617      1.00000
    301       0.6211      1.00000
    302       0.6391      1.00000
    303       0.6794      1.00000
    304       0.7790      1.00000
    305       2.7610      0.00000
    306       3.2132      0.00000
    307       3.4661      0.00000
    308       3.5877      0.00000
    309       3.8685      0.00000
    310       3.9695      0.00000
```

This single point took 56 min of wall time on 16 CPU cores. Its potentials at the atoms were these, and are compared with those of the old charge's relaxed cell. Its atoms are O 1 to 72, As 73 to 83, Eu 84 to 87 and W 88 to 100.

```
       1 -77.4090       2 -77.7993       3 -77.7602       4 -77.2676       5 -78.6844
       6 -77.6115       7 -77.0005       8 -76.3503       9 -76.1835      10 -77.9222
      11 -76.3465      12 -77.1638      13 -77.1918      14 -77.8515      15 -77.5820
      16 -77.7879      17 -76.5361      18 -77.1097      19 -76.9622      20 -76.9548
      21 -77.1601      22 -76.7618      23 -76.9525      24 -76.7341      25 -76.4044
      26 -76.9464      27 -75.8340      28 -76.5703      29 -75.8002      30 -76.2669
      31 -76.5366      32 -77.0384      33 -76.5999      34 -76.7966      35 -76.8128
      36 -76.4767      37 -77.0391      38 -77.4828      39 -78.0203      40 -77.3305
      41 -77.8466      42 -77.9955      43 -76.8633      44 -76.4678      45 -76.1315
      46 -77.2891      47 -76.6828      48 -76.8754      49 -78.2139      50 -77.7344
      51 -77.1310      52 -77.4232      53 -76.6752      54 -77.4343      55 -76.8419
      56 -76.8541      57 -77.0044      58 -76.7481      59 -76.9970      60 -76.6915
      61 -76.3044      62 -76.5844      63 -75.8326      64 -76.5582      65 -75.7199
      66 -76.1223      67 -76.5393      68 -77.0293      69 -76.4508      70 -76.6716
      71 -76.9589      72 -76.3873      73 -58.9988      74 -59.5311      75 -58.7900
      76 -58.2731      77 -58.7814      78 -58.2774      79 -59.3357      80 -58.8056
      81 -58.2252      82 -58.8026      83 -58.2570      84 -49.3027      85 -49.3770
      86 -49.6221      87 -49.3083      88 -52.0063      89 -51.4943      90 -50.9774
      91 -50.7558      92 -50.6565      93 -50.6713      94 -52.2668      95 -51.4480
      96 -51.1159      97 -51.1543      98 -50.6973      99 -50.5739     100 -50.7707
```

Here p = 0.000, and C = 0.078 V with a scatter of 0.187 V, so the correction is 0.000 − 0.4365 × (0.000)² + 0.4365 × (1.000)² − (1.000)(0.078) − (+1)(0.000) = +0.358 eV. Charge +1 then relaxes by (−1597.9665 + (0.358)) − (−1598.3021 + (0.108)) = 0.59 eV.

At charge 0, with the atoms of charge +1, VASP ended with these iterations and levels, in eV.

```
       N       E                     dE             d eps       ncg     rms          rms(c)
DAV:   1    -0.159462457556E+04   -0.15946E+04   -0.57888E-03   960   0.316E-01    0.200E-01
DAV:   2    -0.159462469315E+04   -0.11759E-03   -0.13521E-03   856   0.352E-01    0.172E-01
DAV:   3    -0.159462476270E+04   -0.69546E-04   -0.69668E-04   856   0.166E-01
   1 F= -.15946248E+04 E0= -.15946244E+04  d E =-.679493E-03  mag=    25.0000

  free  energy   TOTEN  =     -1594.62476270 eV
  energy  without entropy=    -1594.62408321  energy(sigma->0) =    -1594.62442295

 spin component 1
 k-point     1 :       0.2300    0.3120   -0.2080
  band No.  band energies     occupation
    324       0.3874      1.00000
    325       0.4212      1.00000
    326       0.4641      1.00000
    327       0.4850      1.00000
    328       0.6260      1.00000
    329       3.7686      0.99112
    330       3.8357      0.00888
    331       3.9914      0.00000
    332       4.0300      0.00000
    333       4.0616      0.00000
    334       4.0953      0.00000
    335       4.1265      0.00000
 spin component 2
 k-point     1 :       0.2300    0.3120   -0.2080
  band No.  band energies     occupation
    299       0.3430      1.00000
    300       0.3832      1.00000
    301       0.4154      1.00000
    302       0.4523      1.00000
    303       0.4768      1.00000
    304       0.6190      1.00000
    305       3.8960      0.00000
    306       4.0795      0.00000
    307       4.1628      0.00000
    308       4.2078      0.00000
    309       4.3641      0.00000
    310       4.4152      0.00000
```

This single point took 62 min of wall time on 16 CPU cores. Its potentials at the atoms were these, and are compared with those of the old charge's relaxed cell. Its atoms are O 1 to 72, As 73 to 83, Eu 84 to 87 and W 88 to 100.

```
       1 -77.1356       2 -76.9342       3 -77.3593       4 -77.1827       5 -77.5010
       6 -77.1751       7 -76.3936       8 -76.5898       9 -76.0492      10 -76.9822
      11 -75.9565      12 -76.4196      13 -76.7941      14 -76.8544      15 -76.7035
      16 -76.6064      17 -76.8109      18 -76.6335      19 -77.1991      20 -77.3633
      21 -77.5533      22 -77.1297      23 -77.3840      24 -77.1603      25 -76.7675
      26 -76.9341      27 -76.1551      28 -77.0655      29 -76.2250      30 -76.6091
      31 -76.9923      32 -77.5355      33 -76.8876      34 -77.2072      35 -76.8601
      36 -76.8745      37 -77.0347      38 -76.9512      39 -77.1765      40 -77.1758
      41 -77.5897      42 -77.0308      43 -76.6162      44 -76.6497      45 -76.0603
      46 -76.8471      47 -76.0060      48 -76.6815      49 -77.3443      50 -77.3792
      51 -76.7841      52 -76.9288      53 -76.8475      54 -76.9177      55 -77.2068
      56 -77.3450      57 -77.5334      58 -77.1395      59 -77.4157      60 -77.1707
      61 -76.7578      62 -76.7144      63 -76.2166      64 -76.9646      65 -76.1899
      66 -76.5733      67 -76.9244      68 -77.4745      69 -76.8975      70 -77.1616
      71 -76.8106      72 -76.8689      73 -58.4831      74 -59.1471      75 -58.5862
      76 -58.7049      77 -59.2971      78 -58.6442      79 -58.5560      80 -58.6480
      81 -58.6851      82 -59.2480      83 -58.6716      84 -49.3310      85 -49.5136
      86 -49.4673      87 -49.5267      88 -50.5297      89 -50.4961      90 -50.9753
      91 -51.1120      92 -51.0130      93 -50.9579      94 -50.9004      95 -50.7848
      96 -50.7670      97 -51.0038      98 -51.0927      99 -51.0107     100 -51.0067
```

Here p = −0.729, and C = −0.129 V with a scatter of 0.115 V, so the correction is 0.108 − 0.4365 × (0.271)² + 0.4365 × (−0.729)² − (−0.729)(−0.129) − (−1)(0.010) = +0.224 eV. Charge 0 then relaxes by (−1594.6244 + (0.224)) − (−1594.9099 + (0.000)) = 0.51 eV. At these atoms the electron is spread widely enough to count as a band's, so the defect's own relaxation energy may be larger than this.

The level is the difference of the two formation energies, −2.30 − (−5.04) = 2.74 eV above the valence band. A carrier spread out at the other charge's atoms, so the marked energies may be only bounds, with no band shape.

| The carrier comes from or goes to the | Zero-phonon line (eV) | Absorption (eV) | Emission (eV) | Width at 300 K (eV) |
|---|---|---|---|---|
| conduction band | 3.26 − 2.74 = 0.53 | 0.53 + 0.59 = 1.11 ± 0.20 | 0.53 − 0.51 = 0.02 ± 0.16 or less |  |
| valence band | 2.74 | 2.74 + 0.51 = 3.25 ± 0.16 or more | 2.74 − 0.59 = 2.15 ± 0.20 |  |

## The As-on-W antisite (0/−1)

Among the native defects, the two relaxed states gave these values.

| State | E_defect − E_perfect (eV) | Far atoms' constant (V) | E_corr (eV) | E_f against the pure elements, at E_F = 0 (eV) |
|---|---|---|---|---|
| As-on-W antisite at 0 | 43.110 | 0.000 | 0.000 | 6.32 |
| As-on-W antisite at −1 | 44.385 | −0.009 | 0.110 | 7.16 |

At charge 0, with the atoms of charge −1, VASP ended with these iterations and levels, in eV.

```
       N       E                     dE             d eps       ncg     rms          rms(c)
DAV:   1    -0.151207451742E+04   -0.15121E+04   -0.92396E-03  1008   0.471E-01    0.510E-01
DAV:   2    -0.151207441261E+04    0.10481E-03   -0.16960E-03   856   0.349E-01    0.449E-01
DAV:   3    -0.151207441128E+04    0.13337E-05   -0.87926E-04   824   0.261E-01
   1 F= -.15120744E+04 E0= -.15120711E+04  d E =-.655447E-02  mag=    25.0000

  free  energy   TOTEN  =     -1512.07441128 eV
  energy  without entropy=    -1512.06785680  energy(sigma->0) =    -1512.07113404

 spin component 1
 k-point     1 :       0.2300    0.3120   -0.2080
  band No.  band energies     occupation
    323       0.2962      1.00000
    324       0.3127      1.00000
    325       0.3278      1.00000
    326       0.3512      1.00000
    327       0.3669      1.00000
    328       0.4274      1.00000
    329       3.7402      0.00000
    330       3.8827      0.00000
    331       3.9849      0.00000
    332       4.0147      0.00000
    333       4.0567      0.00000
    334       4.1285      0.00000
 spin component 2
 k-point     1 :       0.2300    0.3120   -0.2080
  band No.  band energies     occupation
    298       0.3217      1.00000
    299       0.3311      1.00000
    300       0.3652      1.00000
    301       0.4136      1.00000
    302       0.4576      0.99937
    303       0.4884      0.85273
    304       0.5180      0.14789
    305       3.7873      0.00000
    306       3.8966      0.00000
    307       4.0496      0.00000
    308       4.1661      0.00000
    309       4.3406      0.00000
```

This single point took 86 min of wall time on 16 CPU cores. Its potentials at the atoms were these, and are compared with those of the old charge's relaxed cell. Its atoms are O 1 to 72, As 73 to 85, Eu 86 to 89 and W 90 to 100.

```
       1 -76.9880       2 -77.0621       3 -77.3171       4 -77.0703       5 -77.4031
       6 -77.3894       7 -76.8276       8 -76.5717       9 -76.1748      10 -76.9954
      11 -76.2461      12 -76.6006      13 -76.7799      14 -77.4581      15 -76.9612
      16 -77.1766      17 -76.8171      18 -76.8255      19 -77.1695      20 -77.2439
      21 -77.4800      22 -77.0409      23 -77.3547      24 -77.0792      25 -76.7646
      26 -76.5401      27 -76.1705      28 -76.8631      29 -76.0529      30 -76.5524
      31 -76.8163      32 -77.4262      33 -76.9216      34 -77.1590      35 -76.7470
      36 -76.7788      37 -77.1333      38 -77.4147      39 -77.3164      40 -77.2756
      41 -77.4519      42 -77.2727      43 -76.7513      44 -76.5806      45 -76.3346
      46 -77.3445      47 -76.2075      48 -76.8663      49 -76.9432      50 -77.2038
      51 -76.7551      52 -76.7100      53 -76.8036      54 -76.9236      55 -77.1966
      56 -77.3295      57 -77.4770      58 -77.0666      59 -77.4219      60 -77.1185
      61 -76.9100      62 -76.6172      63 -76.1678      64 -76.9393      65 -76.0934
      66 -76.7519      67 -76.8816      68 -77.3521      69 -76.9327      70 -77.2120
      71 -76.8024      72 -76.8230      73 -58.6756      74 -59.1744      75 -58.5660
      76 -58.5851      77 -59.1598      78 -58.5843      79 -58.7583      80 -59.1854
      81 -58.6996      82 -58.6373      83 -59.1562      84 -58.6069      85 -59.2133
      86 -49.5399      87 -49.4286      88 -49.4830      89 -49.6134      90 -51.1880
      91 -51.0202      92 -50.9713      93 -51.1165      94 -50.9659      95 -50.9495
      96 -51.1480      97 -50.9581      98 -51.1284      99 -51.0457     100 -50.9501
```

Here p = 0.729, and C = 0.126 V with a scatter of 0.160 V, so the correction is 0.110 − 0.4365 × (−0.271)² + 0.4365 × (0.729)² − (0.729)(0.126) − (+1)(−0.009) = +0.226 eV. Charge 0 then relaxes by (−1512.0711 + (0.226)) − (−1512.7100 + (0.000)) = 0.87 eV. At these atoms the hole is spread widely enough to count as a band's, so the defect's own relaxation energy may be larger than this.

At charge −1, with the atoms of charge 0, VASP ended with these iterations and levels, in eV.

```
       N       E                     dE             d eps       ncg     rms          rms(c)
DAV:   1    -0.151022290785E+04   -0.15102E+04   -0.40050E-03   912   0.399E-01    0.213E-01
DAV:   2    -0.151022300383E+04   -0.95980E-04   -0.94137E-04   840   0.257E-01    0.213E-01
DAV:   3    -0.151022306552E+04   -0.61682E-04   -0.61566E-04   824   0.249E-01
   1 F= -.15102231E+04 E0= -.15102231E+04  d E =-.107372E-17  mag=    24.0000

  free  energy   TOTEN  =     -1510.22306552 eV
  energy  without entropy=    -1510.22306552  energy(sigma->0) =    -1510.22306552

 spin component 1
 k-point     1 :       0.2300    0.3120   -0.2080
  band No.  band energies     occupation
    323       0.6945      1.00000
    324       0.8443      1.00000
    325       1.0807      1.00000
    326       1.2003      1.00000
    327       2.6336      1.00000
    328       3.1974      1.00000
    329       3.4847      0.00000
    330       3.7468      0.00000
    331       3.9169      0.00000
    332       3.9406      0.00000
    333       3.9917      0.00000
    334       4.0750      0.00000
 spin component 2
 k-point     1 :       0.2300    0.3120   -0.2080
  band No.  band energies     occupation
    299       0.6826      1.00000
    300       0.8397      1.00000
    301       1.0783      1.00000
    302       1.1888      1.00000
    303       2.6064      1.00000
    304       3.1737      1.00000
    305       3.4920      0.00000
    306       3.7518      0.00000
    307       4.0856      0.00000
    308       4.1096      0.00000
    309       4.1303      0.00000
    310       4.2225      0.00000
```

This single point took 42 min of wall time on 16 CPU cores. Its potentials at the atoms were these, and are compared with those of the old charge's relaxed cell. Its atoms are O 1 to 72, As 73 to 85, Eu 86 to 89 and W 90 to 100.

```
       1 -76.9489       2 -76.8678       3 -77.1796       4 -76.9266       5 -77.4423
       6 -76.4505       7 -76.6970       8 -76.9288       9 -75.9277      10 -76.9592
      11 -75.9042      12 -76.5546      13 -76.8958      14 -77.3314      15 -76.8322
      16 -77.0372      17 -77.1501      18 -76.6687      19 -77.5661      20 -77.7453
      21 -77.7868      22 -77.4501      23 -77.7356      24 -77.5420      25 -77.0128
      26 -76.5337      27 -76.4434      28 -77.3212      29 -76.4307      30 -76.8679
      31 -77.2895      32 -77.8767      33 -77.3416      34 -77.5686      35 -76.4775
      36 -77.1667      37 -76.6085      38 -75.8533      39 -77.0909      40 -76.8420
      41 -77.0175      42 -76.9965      43 -76.2173      44 -76.9435      45 -75.4785
      46 -77.0470      47 -75.7435      48 -76.3172      49 -76.5636      50 -76.6146
      51 -73.3807      52 -75.4602      53 -77.1626      54 -76.2281      55 -77.5504
      56 -77.7233      57 -77.8027      58 -77.4208      59 -77.6538      60 -77.5347
      61 -76.9021      62 -76.4625      63 -76.4109      64 -77.2455      65 -76.4064
      66 -76.6675      67 -77.2895      68 -77.8403      69 -77.3213      70 -77.5625
      71 -76.6373      72 -77.0923      73 -58.2938      74 -58.9036      75 -58.4477
      76 -59.0544      77 -59.5945      78 -58.9893      79 -58.1354      80 -59.1213
      81 -58.1052      82 -59.0335      83 -59.5531      84 -58.9471      85 -57.7049
      86 -49.6492      87 -49.5843      88 -49.6347      89 -49.2267      90 -51.0450
      91 -50.9597      92 -50.6832      93 -51.5565      94 -51.2672      95 -51.3117
      96 -50.6727      97 -50.8068      98 -51.5411      99 -51.1434     100 -51.3110
```

Here p = 0.000, and C = −0.029 V with a scatter of 0.140 V, so the correction is 0.000 − 0.4365 × (0.000)² + 0.4365 × (−1.000)² − (−1.000)(−0.029) − (−1)(0.000) = +0.408 eV. Charge −1 then relaxes by (−1510.2231 + (0.408)) − (−1511.4349 + (0.110)) = 1.51 eV.

The level is the difference of the two formation energies, 7.16 − (6.32) = 0.84 eV above the valence band. A carrier spread out at the other charge's atoms, so the marked energies may be only bounds, with no band shape.

| The carrier comes from or goes to the | Zero-phonon line (eV) | Absorption (eV) | Emission (eV) | Width at 300 K (eV) |
|---|---|---|---|---|
| conduction band | 3.26 − 0.84 = 2.43 | 2.43 + 0.87 = 3.29 ± 0.14 or more | 2.43 − 1.51 = 0.92 ± 0.15 |  |
| valence band | 0.84 | 0.84 + 1.51 = 2.35 ± 0.15 | 0.84 − 0.87 = −0.03 ± 0.14 or less (so no light) |  |

## Limits

Only two points fix each parabola, so a large change of structure is described roughly. No transition's strength was calculated, nor the rate at which it would pass without light, so these are where bands would lie and not how bright they would be. An absorption above the gap would be hidden by the crystal's own. The error bars leave out the cell's size and the functional.
